# Searches of neighbouring compositions: KRb3Ca6Au2F18

DFT here is VASP in r²SCAN+rVV10. “The potential” is a learned interatomic potential.

KRbAu2F8, as DFT relaxed it:
P4/nbm (origin choice 1); a 5.976, b 5.976, c 11.666, α 90.0, β 90.0, γ 90.0
K 2b 0.500 0.500 0.500
Rb 2a 0.000 0.000 0.000
Au 4h 0.500 0.000 0.740
F 8m 0.336 0.836 0.624
F 8m 0.663 0.163 0.856
K has 8 F at 2.66 Å; Rb has 8 F at 2.80 Å; Au has 4 F at 1.93 Å.

The relaxation of KRbAu2F8 on the coarser k-mesh, printed by the script:
step   energy/eV  volume/Å³  force/(eV/Å)  pressure/GPa  cycles
   1  -337.55099    417.461        0.4206         1.394      13
   2  -337.53715    409.162        0.4298         2.021      20
   3  -337.60781     416.64        0.0252         0.052      16

VASP's OSZICAR for KRbAu2F8, on the final 4×4×2 k-mesh:
       N       E                     dE             d eps       ncg     rms          rms(c)
DAV:   1    -0.337778589722E+03   -0.33778E+03   -0.66926E+00  6384   0.200E+01    0.631E+01
DAV:   2    -0.337632706439E+03    0.14588E+00   -0.13133E+00  5992   0.136E+01    0.423E+01
DAV:   3    -0.337617984108E+03    0.14722E-01   -0.51418E-01  6448   0.466E+00    0.130E+01
DAV:   4    -0.337608652518E+03    0.93316E-02   -0.12771E-01  6456   0.355E+00    0.236E+00
DAV:   5    -0.337609438479E+03   -0.78596E-03   -0.32420E-02  6896   0.111E+00    0.553E-01
DAV:   6    -0.337609838675E+03   -0.40020E-03   -0.90696E-03  6904   0.715E-01    0.154E+00
DAV:   7    -0.337609841130E+03   -0.24551E-05   -0.31412E-03  6792   0.307E-01    0.348E-01
DAV:   8    -0.337609868162E+03   -0.27031E-04   -0.11862E-03  6840   0.178E-01    0.401E-02
DAV:   9    -0.337609877996E+03   -0.98340E-05   -0.36468E-04  6680   0.982E-02    0.685E-02
DAV:  10    -0.337609887342E+03   -0.93465E-05   -0.15725E-04  5584   0.533E-02    0.227E-02
DAV:  11    -0.337609892562E+03   -0.52197E-05   -0.61748E-05  3392   0.405E-02
   1 F= -.33760989E+03 E0= -.33760989E+03  d E =-.670223E-21

KRb3Ca4F12, as DFT relaxed it:
Pc; a 17.564, b 6.220, c 6.216, α 90.0, β 90.0, γ 90.0
K 2a 0.501 0.252 0.778
Rb 2a 0.751 0.755 0.225
Rb 2a 0.251 0.755 0.226
Rb 2a 0.001 0.748 0.255
Ca 2a 0.875 0.749 0.742
Ca 2a 0.623 0.751 0.746
Ca 2a 0.378 0.751 0.746
Ca 2a 0.127 0.749 0.742
F 2a 0.749 0.701 0.749
F 2a 0.864 0.022 0.970
F 2a 0.887 0.522 0.014
F 2a 0.501 0.827 0.719
F 2a 0.639 0.034 0.962
F 2a 0.605 0.535 0.031
F 2a 0.253 0.701 0.750
F 2a 0.363 0.032 0.964
F 2a 0.396 0.533 0.029
F 2a 0.001 0.792 0.738
F 2a 0.138 0.021 0.971
F 2a 0.115 0.522 0.014
K has 8 F at 2.67–3.01 Å; Rb has 9 or 11 F at 2.79–3.44 Å; Ca has 6 F at 2.21–2.25 Å.

The relaxation of KRb3Ca4F12 on the coarser k-mesh, printed by the script:
step   energy/eV  volume/Å³  force/(eV/Å)  pressure/GPa  cycles
   1  -422.73308    682.823        0.0297        -0.345      11
   2  -422.70695    669.257        0.0451         0.776      15
   3  -422.74254    679.007         0.007         0.026      26

VASP's OSZICAR for KRb3Ca4F12, on the final 4×4×2 k-mesh:
       N       E                     dE             d eps       ncg     rms          rms(c)
DAV:   1    -0.422753526910E+03   -0.42275E+03   -0.75755E-05  7816   0.319E-02    0.160E-01
DAV:   2    -0.422753527599E+03   -0.68912E-06   -0.65456E-06  5984   0.184E-02    0.152E-01
DAV:   3    -0.422753527036E+03    0.56262E-06   -0.51374E-06  5304   0.140E-02    0.184E-02
DAV:   4    -0.422753527418E+03   -0.38224E-06   -0.27922E-06  5088   0.124E-02    0.523E-03
DAV:   5    -0.422753527629E+03   -0.21038E-06   -0.20370E-06  4912   0.838E-03
   1 F= -.42275353E+03 E0= -.42275353E+03  d E =-.898594E-14

RbCa2F5, as DFT relaxed it:
Pmmn (origin choice 1); a 3.700, b 5.602, c 11.795, α 90.0, β 90.0, γ 90.0
Rb 2b 0.500 0.000 0.910
Ca 2a 0.500 0.500 0.736
Ca 2a 0.000 0.000 0.587
F 2a 0.500 0.500 0.923
F 4e 0.000 0.752 0.748
F 4e 0.500 0.250 0.580
Rb has 8 F at 2.71–3.00 Å; Ca has 7 or 8 F at 2.20–2.42 Å.

The relaxation of RbCa2F5 on the coarser k-mesh, printed by the script:
step   energy/eV  volume/Å³  force/(eV/Å)  pressure/GPa  cycles
   1  -169.39882    246.371        0.0595         -0.47      12
   2  -169.39457    241.476        0.0565         0.772      26
   3  -169.40295    244.478        0.0026        -0.004      18

VASP's OSZICAR for RbCa2F5, on the final 6×4×2 k-mesh:
       N       E                     dE             d eps       ncg     rms          rms(c)
DAV:   1    -0.169397794941E+03   -0.16940E+03   -0.29411E+00  5660   0.164E+01    0.347E+00
DAV:   2    -0.169406780475E+03   -0.89855E-02   -0.28652E-01  7160   0.505E+00    0.225E+00
DAV:   3    -0.169405740748E+03    0.10397E-02   -0.31234E-02  7796   0.113E+00    0.213E+00
DAV:   4    -0.169406595053E+03   -0.85430E-03   -0.33894E-03  7480   0.431E-01    0.239E+00
DAV:   5    -0.169404733567E+03    0.18615E-02   -0.39536E-03  7088   0.590E-01    0.236E+00
DAV:   6    -0.169403445791E+03    0.12878E-02   -0.47096E-03  7384   0.413E-01    0.246E+00
DAV:   7    -0.169403390778E+03    0.55014E-04   -0.72459E-04  7056   0.216E-01    0.216E+00
DAV:   8    -0.169403305125E+03    0.85653E-04   -0.10626E-04  7648   0.669E-02    0.177E+00
DAV:   9    -0.169403199827E+03    0.10530E-03   -0.97260E-05  6512   0.685E-02    0.977E-01
DAV:  10    -0.169403152348E+03    0.47479E-04   -0.79380E-05  6992   0.702E-02    0.541E-01
DAV:  11    -0.169403124143E+03    0.28205E-04   -0.53194E-05  6312   0.604E-02    0.839E-02
DAV:  12    -0.169403123194E+03    0.94927E-06   -0.28040E-05  5424   0.409E-02
   1 F= -.16940312E+03 E0= -.16940312E+03  d E =-.305065E-29

Rb2Ca3F8, as DFT relaxed it:
P-1; a 6.224, b 6.224, c 11.742, α 82.5, β 82.0, γ 89.4
Rb 2i 0.050 0.546 0.806
Rb 2i 0.550 0.047 0.806
Ca 2i 0.900 0.907 0.385
Ca 2i 0.599 0.593 0.615
Ca 1a 0.000 0.000 0.000
Ca 1e 0.500 0.500 0.000
F 2i 0.853 0.853 0.586
F 2i 0.644 0.649 0.414
F 2i 0.950 0.952 0.193
F 2i 0.550 0.546 0.807
F 2i 0.156 0.662 0.359
F 2i 0.288 0.788 0.000
F 2i 0.786 0.714 0.999
F 2i 0.659 0.165 0.358
Rb has 12 F at 2.90–3.39 Å; Ca has 6 F at 2.21–2.32 Å.

The relaxation of Rb2Ca3F8 on the coarser k-mesh, printed by the script:
step   energy/eV  volume/Å³  force/(eV/Å)  pressure/GPa  cycles
   1  -278.27611    450.011        0.0201        -0.401      15
   2  -278.26602     441.07        0.0287         0.725      22
   3  -278.28296    446.669        0.0042        -0.004      18

VASP's OSZICAR for Rb2Ca3F8, on the final 4×4×2 k-mesh:
       N       E                     dE             d eps       ncg     rms          rms(c)
DAV:   1    -0.278270225463E+03   -0.27827E+03   -0.45439E+00  7128   0.167E+01    0.231E+00
DAV:   2    -0.278299271311E+03   -0.29046E-01   -0.52063E-01  9888   0.437E+00    0.112E+01
DAV:   3    -0.278300182251E+03   -0.91094E-03   -0.36591E-02 10504   0.931E-01    0.838E+00
DAV:   4    -0.278297551986E+03    0.26303E-02   -0.57434E-03 10320   0.470E-01    0.665E+00
DAV:   5    -0.278292429286E+03    0.51227E-02   -0.14240E-02  9912   0.847E-01    0.221E+00
DAV:   6    -0.278291117729E+03    0.13116E-02   -0.75806E-03  9944   0.463E-01    0.791E-01
DAV:   7    -0.278291011403E+03    0.10633E-03   -0.18998E-03 10272   0.233E-01    0.104E-01
DAV:   8    -0.278290939762E+03    0.71642E-04   -0.34384E-04 10168   0.109E-01    0.291E-01
DAV:   9    -0.278290870347E+03    0.69414E-04   -0.11000E-04  8840   0.809E-02    0.334E-01
DAV:  10    -0.278290848958E+03    0.21390E-04   -0.74492E-05  8416   0.546E-02    0.224E-01
DAV:  11    -0.278290840964E+03    0.79935E-05   -0.22528E-05  5624   0.522E-02    0.304E-02
DAV:  12    -0.278290842477E+03   -0.15126E-05   -0.46904E-05  6520   0.304E-02
   1 F= -.27829084E+03 E0= -.27829084E+03  d E =-.896767E-38

RbAuF4, as DFT relaxed it:
I4/mcm; a 6.042, b 6.042, c 12.011, α 90.0, β 90.0, γ 90.0
Rb 4a 0.500 0.500 0.250
Au 4d 0.500 0.000 0.500
F 16l 0.161 0.339 0.113
Rb has 8 F at 2.80 Å; Au has 4 F at 1.93 Å.

The relaxation of RbAuF4 on the coarser k-mesh, printed by the script:
step   energy/eV  volume/Å³  force/(eV/Å)  pressure/GPa  cycles
   1  -176.40883    227.817        0.0092        -0.753      11
   2  -176.42503    223.288        0.0048        -0.277      21
   3  -176.43381    219.284        0.0125         0.098      18
   4  -176.43439    219.239        0.0066         0.026      21

VASP's OSZICAR for RbAuF4, on the final 4×4×4 k-mesh:
       N       E                     dE             d eps       ncg     rms          rms(c)
DAV:   1    -0.176455778142E+03   -0.17646E+03   -0.25040E+00  3068   0.157E+01    0.202E+01
DAV:   2    -0.176437645343E+03    0.18133E-01   -0.23169E-01  3816   0.586E+00    0.156E+01
DAV:   3    -0.176445170831E+03   -0.75255E-02   -0.11490E-01  3628   0.299E+00    0.183E+01
DAV:   4    -0.176435840889E+03    0.93299E-02   -0.48757E-02  3720   0.162E+00    0.912E-01
DAV:   5    -0.176436668038E+03   -0.82715E-03   -0.77327E-03  3704   0.633E-01    0.871E-01
DAV:   6    -0.176436895767E+03   -0.22773E-03   -0.26091E-03  3824   0.222E-01    0.117E+00
DAV:   7    -0.176436915233E+03   -0.19466E-04   -0.46164E-04  3564   0.128E-01    0.623E-01
DAV:   8    -0.176436919871E+03   -0.46379E-05   -0.56721E-05  2752   0.420E-02    0.354E-01
DAV:   9    -0.176436930797E+03   -0.10926E-04   -0.56287E-05  2524   0.378E-02    0.283E-01
DAV:  10    -0.176436927370E+03    0.34271E-05   -0.10283E-05  1904   0.255E-02
   1 F= -.17643693E+03 E0= -.17643693E+03  d E =-.303684E-20

The lowest states of the two searches for Rb2Ca3AuF9, in the potential:
group  atoms  Å³/atom  meV/atom
C2/m      30    16.64       0.0
P1        30    16.70       4.8
P1        30    16.80       5.4
P-1       30    16.69       5.9
Cm        30    17.05       8.1
C2/m      30    16.94       8.6
P1        30    16.80      26.9
P1        60    16.87      27.0
P1        30    16.86      28.1
C2/m      60    17.43      31.0
P1        60    16.49      31.7
P1        60    16.47      31.9

The lowest of them:
P1; a 3.771, b 6.757, c 20.499, α 90.4, β 95.2, γ 106.2
Rb 0.024 0.657 0.629
Rb 0.847 0.565 0.373
Rb 0.062 0.067 0.302
Rb 0.808 0.155 0.700
Ca 0.090 0.385 0.037
Ca 0.778 0.835 0.964
Ca 0.146 0.725 0.808
Ca 0.414 0.946 0.126
Ca 0.723 0.496 0.194
Ca 0.454 0.275 0.876
Au 0.580 0.913 0.487
Au 0.292 0.309 0.515
F 0.298 0.054 0.782
F 0.976 0.378 0.816
F 0.240 0.304 0.418
F 0.571 0.166 0.220
F 0.892 0.843 0.186
F 0.268 0.510 0.271
F 0.601 0.711 0.731
F 0.632 0.918 0.584
F 0.234 0.575 0.138
F 0.264 0.748 0.024
F 0.945 0.193 0.938
F 0.290 0.919 0.904
F 0.634 0.646 0.864
F 0.604 0.472 0.978
F 0.923 0.027 0.064
F 0.578 0.302 0.097
F 0.516 0.886 0.390
F 0.355 0.336 0.612
Rb has 6 or 7 F at 2.62–2.97 Å; Ca has 7 or 8 F at 2.22–2.46 Å; Au has 2 F at 1.97–1.98 Å.

The lowest states of the two searches for K2Ca3AuF9, in the potential:
group  atoms  Å³/atom  meV/atom
P-1       30    15.97       0.0
P1        30    15.88       3.8
P1        15    15.96       4.4
P1        15    15.96       4.4
P-1       30    15.61       5.0
P-1       30    15.91       5.6
P-1       60    15.85       5.7
P1        30    16.33       9.4
P1        30    16.37       9.8
P1        60    16.38      10.2
P1        45    16.43      10.6
P1        45    16.38      10.6

The lowest of them:
P-1; a 7.081, b 7.374, c 9.510, α 81.4, β 79.6, γ 81.5
K 2i 0.964 0.163 0.847
K 2i 0.474 0.110 0.802
Ca 2i 0.883 0.663 0.852
Ca 2i 0.742 0.551 0.525
Ca 2i 0.614 0.399 0.157
Au 2i 0.785 0.042 0.495
F 2i 0.861 0.180 0.153
F 2i 0.789 0.239 0.616
F 2i 0.442 0.470 0.643
F 2i 0.764 0.836 0.387
F 2i 0.662 0.430 0.911
F 2i 0.998 0.548 0.639
F 2i 0.726 0.916 0.942
F 2i 0.857 0.573 0.097
F 2i 0.368 0.259 0.286
K has 6 or 7 F at 2.56–2.96 Å; Ca has 6 or 7 F at 2.19–2.43 Å; Au has 2 F at 1.99–2.00 Å.

The lowest states of the two searches for KRb3Ca4F12, in the potential:
group    atoms  Å³/atom  meV/atom
Pmc21       40    17.07       0.0
Pmc21       40    17.07       0.0
P42/nmc     40    17.07       0.1
Pmmn        40    17.07       0.1
P21/m       40    17.07       0.1
P-1         40    17.07       0.2
P-1         40    17.07       0.2
P21/m       40    17.07       0.2
P21         40    17.07       0.2
P21         40    17.07       0.2
P-1         40    17.07       0.2
P21         40    17.07       0.2

The lowest of them:
Pc; a 17.600, b 6.222, c 6.235, α 90.0, β 90.0, γ 90.0
K 2a 0.501 0.747 0.219
Rb 2a 0.751 0.245 0.778
Rb 2a 0.251 0.244 0.778
Rb 2a 0.001 0.253 0.742
Ca 2a 0.875 0.251 0.259
Ca 2a 0.623 0.249 0.254
Ca 2a 0.378 0.249 0.254
Ca 2a 0.127 0.251 0.258
F 2a 0.749 0.302 0.247
F 2a 0.863 0.976 0.033
F 2a 0.888 0.475 0.984
F 2a 0.501 0.173 0.282
F 2a 0.640 0.965 0.039
F 2a 0.605 0.464 0.968
F 2a 0.253 0.303 0.247
F 2a 0.362 0.966 0.038
F 2a 0.397 0.464 0.968
F 2a 0.001 0.203 0.266
F 2a 0.139 0.977 0.032
F 2a 0.113 0.476 0.985
K has 8 F at 2.67–3.02 Å; Rb has 9 or 10 F at 2.78–3.39 Å; Ca has 6 F at 2.22–2.25 Å.

The lowest states of the two searches for KRbAu2F8, in the potential:
group   atoms  Å³/atom  meV/atom
P4/nbm     24    17.39       0.0
P4/nbm     24    17.40       0.0
Cccm       24    17.40       0.7
P4/mcc     24    17.44       0.9
P4/mcc     24    17.44       0.9
I4/mcm     24    17.39       1.0
P-1        24    17.44       1.2
P-1        24    17.43       1.2
Cmme       24    17.48       1.2
Cmme       24    17.48       1.2
I422       12    17.45       2.5
P4/mbm     24    17.40       4.0

The lowest of them:
P4/nbm (origin choice 1); a 5.991, b 5.991, c 11.632, α 90.0, β 90.0, γ 90.0
K 2b 0.500 0.500 0.500
Rb 2a 0.000 0.000 0.000
Au 4h 0.500 0.000 0.741
F 8m 0.338 0.838 0.626
F 8m 0.661 0.161 0.857
K has 8 F at 2.68 Å; Rb has 8 F at 2.80 Å; Au has 4 F at 1.92 Å.

The lowest states of the two searches for RbCa2F5, in the potential:
group  atoms  Å³/atom  meV/atom
Pmmn      16    15.40       0.0
P21       32    15.68       8.7
P1        32    15.73       9.6
P1        16    15.93       9.9
P1        16    15.93       9.9
P21       32    15.52      11.6
Immm       8    15.47      13.1
Immm       8    15.47      13.1
Cmc21     16    15.53      13.2
P1        32    15.61      14.0
P1        32    16.01      14.5
Cmmm      32    15.68      14.6

The lowest of them:
Pmmn (origin choice 1); a 3.711, b 5.613, c 11.826, α 90.0, β 90.0, γ 90.0
Rb 2b 0.500 0.000 0.911
Ca 2a 0.500 0.500 0.736
Ca 2a 0.000 0.000 0.587
F 2a 0.500 0.500 0.923
F 4e 0.000 0.751 0.748
F 4e 0.500 0.250 0.580
Rb has 8 F at 2.70–3.02 Å; Ca has 7 or 8 F at 2.21–2.42 Å.

The lowest states of the two searches for Rb2Ca3F8, in the potential:
group  atoms  Å³/atom  meV/atom
P-1       26    17.31       0.0
P-1       26    17.31       0.0
Immm      13    15.88       0.6
Immm      13    15.88       0.6
P1        39    17.35       1.2
P1        39    17.35       1.2
P1        52    16.20       1.5
Ccce      26    15.93       1.8
Pm        52    16.35       2.0
P1        52    16.37       3.1
Cm        26    16.16       3.4
P1        26    16.12       4.0

The lowest of them:
P-1; a 6.229, b 6.230, c 11.806, α 82.5, β 82.2, γ 89.6
Rb 2i 0.050 0.546 0.807
Rb 2i 0.549 0.047 0.807
Ca 2i 0.902 0.906 0.384
Ca 2i 0.598 0.594 0.616
Ca 1a 0.000 0.000 0.000
Ca 1e 0.500 0.500 0.000
F 2i 0.854 0.854 0.585
F 2i 0.644 0.648 0.416
F 2i 0.949 0.951 0.192
F 2i 0.547 0.545 0.808
F 2i 0.158 0.662 0.357
F 2i 0.292 0.792 0.000
F 2i 0.791 0.710 0.999
F 2i 0.660 0.164 0.357
Rb has 12 F at 2.89–3.42 Å; Ca has 6 F at 2.22–2.33 Å.
